# Thermal expansion and heat capacity: Fe3Si4Se12F, polymorph S4

The nominal charges in Fe3Si4Se12F are Fe +3, Si +4, Se -2 and F -1.

Thermal expansion and heat capacity of polymorph S4, from harmonic phonons in the learned potential
| At 300 K | Value | Error bar | The bar covers |
| --- | --- | --- | --- |
| Volume expansion, first order (10⁻⁶/K) | 52.2 | ±8.6 | supercell, mesh and strain; the two theories; the overall force ratio to DFT |
| Volume expansion, quasi-harmonic over volume (10⁻⁶/K) | 51.2 | ±8.5 | the two theories; the fit's range; the overall force ratio to DFT |
| Grüneisen parameter, αBV/Cv | 0.65 | ±0.11 | supercell, mesh and strain; the two theories; the overall force ratio to DFT |
| Cp (J/(K mol of atoms)) | 22.65 | ±0.08 | supercell, mesh and strain; the expansion's bar |
| Vibrational entropy (J/(K mol of atoms)) | 33.81 | ±0.01 | supercell, mesh and strain; the overall force ratio to DFT |
| Static bulk modulus (GPa) | 19.5 | ±0.1 | supercell, mesh and strain; the overall force ratio to DFT |
| Bulk modulus, quasi-harmonic over volume (GPa) | 18.1 | ±0.4 | the fit's range; the overall force ratio to DFT |
| Cp (J/(g K)) | 0.363 | ±0.001 | supercell, mesh and strain; the expansion's bar |
| Debye temperature of the hot limit, from the mean square frequency (K) | 482 | not calculated | nothing |

Linear expansion of S4 at 300 K, to first order (10⁻⁶/K)
| Run | Along a | Along b | Along c | Least principal value | Middle | Greatest |
| --- | --- | --- | --- | --- | --- | --- |
| Main | 5.2 | 21.6 | 26.9 | 5.2 | 8.4 | 38.7 |
| Repeated with other settings | 5.9 | 22.0 | 26.0 | 5.9 | 10.7 | 36.1 |

Against temperature
| T (K) | Volume expansion, first order (10⁻⁶/K) | Volume expansion, quasi-harmonic over volume (10⁻⁶/K) | Cp, first order (J/(g K)) | Bulk modulus, quasi-harmonic over volume (GPa) |
| --- | --- | --- | --- | --- |
| 100 | 42.0 | 41.5 | 0.234 | 19.1 |
| 200 | 49.9 | 49.1 | 0.327 | 18.6 |
| 300 | 52.2 | 51.2 | 0.363 | 18.1 |
| 400 | 53.2 | 51.8 | 0.381 | 17.6 |
| 600 | 54.0 | 51.2 | 0.397 | 16.9 |

Sources of the error bar on the first-order volume expansion of S4, added in quadrature
| Source | Arithmetic | Change (10⁻⁶/K) |
| --- | --- | --- |
| supercell, mesh and strain | 52.67 − 52.24 | 0.43 |
| the two theories | 51.24 − 52.24 | −1.00 |
| the overall force ratio to DFT | 52.24 × (1.00²/0.86 − 1) | 8.50 |

Limits and warnings
No bar covers anharmonicity beyond the quasi-harmonic level or the functional's error. The test against DFT enters only as overall ratios of the forces in a fixed cell, and strains nothing, so the potential's error can be far over these bars, most of all in the bulk modulus.
The potential has no spins, so magnetic order, its heat capacity and its coupling to the lattice are left out.
For F in S4 46% of the rms force isn't harmonic at 300 K, so that element's motion is rough from there.
No separate long-range electric term is added to the phonons, so the splitting of longitudinal from transverse optical modes is missing at Γ and rough near it.
In the test of the potential in S4, DFT's energies don't match its forces, so a run probably ended in another electronic state, or hadn't settled. The force ratios there, and the bars that use them, are rough.
Values above room temperature assume that the phase survives. The electrons' heat capacity is left out.

Wall time and hardware
The relaxation and the phonons at rest, under strain and at each volume, with their tests, in the learned potential, for S4 (20 atoms in the cell): 75 s on one H100 and 20 CPU cores, both shared with up to five other calculations.
